# Phonons of S1 in DFT: SrVPo3

Calculated with VASP (r²SCAN+rVV10) and phonopy.

## The displacements

| Run | Atom | Displacement (Å) | Energy above the undisplaced cell (meV) | Restoring force over displacement (eV/Å²) | Electronic steps |
| --- | --- | --- | --- | --- | --- |
| 1 | V 1 | 0.0140 −0.0143 0.0000 | 0.94 | 6.455 | 35 |
| 2 | V 1 | 0.0140 0.0143 0.0000 | −0.55 | 5.620 | 33 |
| 3 | V 1 | 0.0034 0.0025 0.0196 | 1.24 | 8.458 | 34 |
| 4 | V 3 | 0.0140 −0.0143 0.0000 | 1.50 | 5.579 | 33 |
| 5 | V 3 | 0.0140 0.0143 0.0000 | 0.46 | 6.381 | 34 |
| 6 | V 3 | 0.0034 0.0025 0.0196 | 3.57 | 8.524 | 34 |
| 7 | V 5 | 0.0140 −0.0143 0.0000 | −1.32 | 6.227 | 33 |
| 8 | V 5 | 0.0140 0.0143 0.0000 | −1.36 | 5.904 | 33 |
| 9 | V 5 | 0.0034 0.0025 0.0196 | 3.50 | 9.187 | 34 |
| 10 | V 7 | 0.0140 −0.0143 0.0000 | −0.28 | 6.686 | 34 |
| 11 | V 7 | 0.0140 0.0143 0.0000 | −1.51 | 5.372 | 34 |
| 12 | V 7 | 0.0034 0.0025 0.0196 | 4.74 | 8.770 | 33 |
| 13 | Sr 9 | 0.0140 −0.0143 0.0000 | 0.86 | 2.422 | 34 |
| 14 | Sr 9 | 0.0140 0.0143 0.0000 | 0.89 | 2.427 | 34 |
| 15 | Sr 9 | 0.0034 0.0025 0.0196 | −0.50 | 2.051 | 33 |
| 16 | Sr 11 | 0.0140 −0.0143 0.0000 | −0.15 | 2.456 | 34 |
| 17 | Sr 11 | 0.0140 0.0143 0.0000 | 0.59 | 2.462 | 33 |
| 18 | Sr 11 | 0.0034 0.0025 0.0196 | 0.35 | 2.000 | 34 |
| 19 | Sr 13 | 0.0140 −0.0143 0.0000 | 0.80 | 2.434 | 35 |
| 20 | Sr 13 | 0.0140 0.0143 0.0000 | 0.70 | 2.431 | 35 |
| 21 | Sr 13 | 0.0034 0.0025 0.0196 | 2.44 | 2.042 | 34 |
| 22 | Sr 15 | 0.0140 −0.0143 0.0000 | −0.00 | 2.413 | 34 |
| 23 | Sr 15 | 0.0140 0.0143 0.0000 | 0.49 | 2.406 | 34 |
| 24 | Sr 15 | 0.0034 0.0025 0.0196 | 5.77 | 3.043 | 35 |
| 25 | Po 17 | 0.0140 −0.0143 0.0000 | 3.39 | 5.996 | 33 |
| 26 | Po 17 | 0.0140 0.0143 0.0000 | 0.62 | 5.820 | 34 |
| 27 | Po 17 | 0.0034 0.0025 0.0196 | 2.13 | 5.849 | 33 |
| 28 | Po 19 | 0.0140 −0.0143 0.0000 | 3.72 | 5.212 | 34 |
| 29 | Po 19 | 0.0140 0.0143 0.0000 | 1.24 | 5.510 | 33 |
| 30 | Po 19 | 0.0034 0.0025 0.0196 | 1.52 | 7.465 | 33 |
| 31 | Po 21 | 0.0140 −0.0143 0.0000 | 2.35 | 6.164 | 33 |
| 32 | Po 21 | 0.0140 0.0143 0.0000 | 4.30 | 5.742 | 33 |
| 33 | Po 21 | 0.0034 0.0025 0.0196 | 0.57 | 5.509 | 34 |
| 34 | Po 23 | 0.0140 −0.0143 0.0000 | 5.73 | 5.205 | 33 |
| 35 | Po 23 | 0.0140 0.0143 0.0000 | 5.74 | 5.408 | 33 |
| 36 | Po 23 | 0.0034 0.0025 0.0196 | 4.93 | 8.228 | 33 |
| 37 | Po 25 | 0.0140 −0.0143 0.0000 | −2.03 | 5.836 | 33 |
| 38 | Po 25 | 0.0140 0.0143 0.0000 | 0.57 | 6.029 | 34 |
| 39 | Po 25 | 0.0034 0.0025 0.0196 | −1.40 | 5.493 | 33 |
| 40 | Po 27 | 0.0140 −0.0143 0.0000 | 1.28 | 5.348 | 32 |
| 41 | Po 27 | 0.0140 0.0143 0.0000 | 1.83 | 5.037 | 34 |
| 42 | Po 27 | 0.0034 0.0025 0.0196 | −0.45 | 7.644 | 34 |
| 43 | Po 29 | 0.0140 −0.0143 0.0000 | 0.70 | 5.098 | 34 |
| 44 | Po 29 | 0.0140 0.0143 0.0000 | 3.86 | 5.391 | 33 |
| 45 | Po 29 | 0.0034 0.0025 0.0196 | −2.24 | 5.375 | 33 |
| 46 | Po 31 | 0.0140 −0.0143 0.0000 | −2.65 | 5.345 | 33 |
| 47 | Po 31 | 0.0140 0.0143 0.0000 | −1.77 | 5.243 | 33 |
| 48 | Po 31 | 0.0034 0.0025 0.0196 | −0.35 | 7.515 | 33 |
| 49 | Po 33 | 0.0140 −0.0143 0.0000 | 0.00 | 2.770 | 34 |
| 50 | Po 33 | 0.0140 0.0143 0.0000 | 0.08 | 2.804 | 34 |
| 51 | Po 33 | 0.0034 0.0025 0.0196 | 1.86 | 2.704 | 33 |
| 52 | Po 35 | 0.0140 −0.0143 0.0000 | 0.40 | 2.821 | 34 |
| 53 | Po 35 | 0.0140 0.0143 0.0000 | 0.26 | 2.903 | 34 |
| 54 | Po 35 | 0.0034 0.0025 0.0196 | −0.38 | 2.750 | 34 |
| 55 | Po 37 | 0.0140 −0.0143 0.0000 | 1.23 | 2.918 | 33 |
| 56 | Po 37 | 0.0140 0.0143 0.0000 | 0.82 | 2.882 | 34 |
| 57 | Po 37 | 0.0034 0.0025 0.0196 | −0.11 | 2.801 | 33 |
| 58 | Po 39 | 0.0140 −0.0143 0.0000 | 0.92 | 2.781 | 34 |
| 59 | Po 39 | 0.0140 0.0143 0.0000 | −0.34 | 2.792 | 33 |
| 60 | Po 39 | 0.0034 0.0025 0.0196 | −5.53 | 3.402 | 33 |
| 61 | V 1 | −0.0140 0.0143 0.0000 | 1.36 | 6.266 | 34 |
| 62 | V 1 | −0.0140 −0.0143 0.0000 | 2.59 | 5.643 | 35 |
| 63 | V 1 | −0.0034 −0.0025 −0.0196 | 2.16 | 8.640 | 34 |
| 64 | V 3 | −0.0140 0.0143 0.0000 | 0.49 | 5.550 | 36 |
| 65 | V 3 | −0.0140 −0.0143 0.0000 | 1.99 | 6.532 | 33 |
| 66 | V 3 | −0.0034 −0.0025 −0.0196 | −0.15 | 8.554 | 33 |
| 67 | V 5 | −0.0140 0.0143 0.0000 | 3.52 | 6.097 | 34 |
| 68 | V 5 | −0.0140 −0.0143 0.0000 | 3.22 | 5.728 | 34 |
| 69 | V 5 | −0.0034 −0.0025 −0.0196 | 0.18 | 9.396 | 33 |
| 70 | V 7 | −0.0140 0.0143 0.0000 | 2.84 | 6.902 | 33 |
| 71 | V 7 | −0.0140 −0.0143 0.0000 | 3.18 | 5.234 | 35 |
| 72 | V 7 | −0.0034 −0.0025 −0.0196 | −1.25 | 8.747 | 33 |
| 73 | Sr 9 | −0.0140 0.0143 0.0000 | 0.09 | 2.425 | 35 |
| 74 | Sr 9 | −0.0140 −0.0143 0.0000 | 0.07 | 2.426 | 34 |
| 75 | Sr 9 | −0.0034 −0.0025 −0.0196 | 1.29 | 1.948 | 33 |
| 76 | Sr 11 | −0.0140 0.0143 0.0000 | 1.12 | 2.469 | 34 |
| 77 | Sr 11 | −0.0140 −0.0143 0.0000 | 0.38 | 2.471 | 34 |
| 78 | Sr 11 | −0.0034 −0.0025 −0.0196 | 0.45 | 2.076 | 33 |
| 79 | Sr 13 | −0.0140 0.0143 0.0000 | 0.15 | 2.429 | 34 |
| 80 | Sr 13 | −0.0140 −0.0143 0.0000 | 0.26 | 2.430 | 34 |
| 81 | Sr 13 | −0.0034 −0.0025 −0.0196 | −1.63 | 2.098 | 33 |
| 82 | Sr 15 | −0.0140 0.0143 0.0000 | 0.96 | 2.410 | 33 |
| 83 | Sr 15 | −0.0140 −0.0143 0.0000 | 0.45 | 2.407 | 34 |
| 84 | Sr 15 | −0.0034 −0.0025 −0.0196 | −4.58 | 2.994 | 34 |
| 85 | Po 17 | −0.0140 0.0143 0.0000 | −1.06 | 5.791 | 34 |
| 86 | Po 17 | −0.0140 −0.0143 0.0000 | 1.69 | 5.813 | 34 |
| 87 | Po 17 | −0.0034 −0.0025 −0.0196 | 0.17 | 5.710 | 33 |
| 88 | Po 19 | −0.0140 0.0143 0.0000 | −1.69 | 5.187 | 34 |
| 89 | Po 19 | −0.0140 −0.0143 0.0000 | 0.92 | 5.567 | 34 |
| 90 | Po 19 | −0.0034 −0.0025 −0.0196 | 1.53 | 7.898 | 34 |
| 91 | Po 21 | −0.0140 0.0143 0.0000 | 0.14 | 6.353 | 33 |
| 92 | Po 21 | −0.0140 −0.0143 0.0000 | −2.01 | 5.782 | 33 |
| 93 | Po 21 | −0.0034 −0.0025 −0.0196 | 1.63 | 5.552 | 34 |
| 94 | Po 23 | −0.0140 0.0143 0.0000 | −3.68 | 5.251 | 33 |
| 95 | Po 23 | −0.0140 −0.0143 0.0000 | −3.64 | 5.416 | 34 |
| 96 | Po 23 | −0.0034 −0.0025 −0.0196 | −1.74 | 7.785 | 33 |
| 97 | Po 25 | −0.0140 0.0143 0.0000 | 4.41 | 6.024 | 34 |
| 98 | Po 25 | −0.0140 −0.0143 0.0000 | 1.84 | 6.137 | 34 |
| 99 | Po 25 | −0.0034 −0.0025 −0.0196 | 3.60 | 5.552 | 34 |
| 100 | Po 27 | −0.0140 0.0143 0.0000 | 0.78 | 5.224 | 33 |
| 101 | Po 27 | −0.0140 −0.0143 0.0000 | 0.14 | 5.086 | 33 |
| 102 | Po 27 | −0.0034 −0.0025 −0.0196 | 3.42 | 7.295 | 34 |
| 103 | Po 29 | −0.0140 0.0143 0.0000 | 1.28 | 5.046 | 34 |
| 104 | Po 29 | −0.0140 −0.0143 0.0000 | −1.72 | 5.401 | 34 |
| 105 | Po 29 | −0.0034 −0.0025 −0.0196 | 4.34 | 5.208 | 34 |
| 106 | Po 31 | −0.0140 0.0143 0.0000 | 4.75 | 5.482 | 34 |
| 107 | Po 31 | −0.0140 −0.0143 0.0000 | 3.91 | 5.131 | 27 |
| 108 | Po 31 | −0.0034 −0.0025 −0.0196 | 3.44 | 7.980 | 33 |
| 109 | Po 33 | −0.0140 0.0143 0.0000 | 1.11 | 2.909 | 35 |
| 110 | Po 33 | −0.0140 −0.0143 0.0000 | 1.04 | 2.905 | 33 |
| 111 | Po 33 | −0.0034 −0.0025 −0.0196 | −0.76 | 2.767 | 32 |
| 112 | Po 35 | −0.0140 0.0143 0.0000 | 0.71 | 2.902 | 34 |
| 113 | Po 35 | −0.0140 −0.0143 0.0000 | 0.87 | 2.814 | 35 |
| 114 | Po 35 | −0.0034 −0.0025 −0.0196 | 1.44 | 2.601 | 34 |
| 115 | Po 37 | −0.0140 0.0143 0.0000 | −0.08 | 2.870 | 33 |
| 116 | Po 37 | −0.0140 −0.0143 0.0000 | 0.29 | 2.802 | 34 |
| 117 | Po 37 | −0.0034 −0.0025 −0.0196 | 1.18 | 2.614 | 34 |
| 118 | Po 39 | −0.0140 0.0143 0.0000 | 0.19 | 2.815 | 33 |
| 119 | Po 39 | −0.0140 −0.0143 0.0000 | 1.44 | 2.726 | 34 |
| 120 | Po 39 | −0.0034 −0.0025 −0.0196 | 6.91 | 3.594 | 33 |

## The run that the report quotes

```
DAV:  27    -0.172428411417E+04   -0.24344E-04   -0.72854E-05 15880   0.353E-02    0.283E-02
DAV:  28    -0.172428413318E+04   -0.19007E-04   -0.69309E-05 16272   0.347E-02    0.307E-02
DAV:  29    -0.172428414650E+04   -0.13326E-04   -0.45940E-05 15344   0.298E-02    0.312E-02
DAV:  30    -0.172428416392E+04   -0.17421E-04   -0.10255E-04 15848   0.402E-02    0.237E-02
DAV:  31    -0.172428417833E+04   -0.14411E-04   -0.49083E-05 17032   0.265E-02    0.117E-02
DAV:  32    -0.172428418246E+04   -0.41297E-05   -0.13428E-05 14008   0.185E-02    0.722E-03
DAV:  33    -0.172428418211E+04    0.35143E-06   -0.37848E-06 11744   0.129E-02
   1 F= -.17242842E+04 E0= -.17242508E+04  d E =-.667165E-01  mag=    12.4633
```

```
  FREE ENERGIE OF THE ION-ELECTRON SYSTEM (eV)
  ---------------------------------------------------
  free  energy   TOTEN  =     -1724.28418211 eV

  energy  without entropy=    -1724.21746563  energy(sigma->0) =    -1724.25082387
 POSITION                                       TOTAL-FORCE (eV/Angst)
 -----------------------------------------------------------------------------------
      7.25450      2.65108     13.76452         0.085281      0.037204      0.016035
     14.12275      2.65108     13.76452         0.079835      0.047017      0.011497
      8.81998     -0.91269      0.04237        -0.006456      0.055362     -0.098765
      1.95173     -0.91269      0.04237         0.004447      0.057598     -0.102124
      7.28313      6.18505     13.75437         0.214417      0.017674      0.076022
      7.28121     -0.86228     13.77392         0.177365      0.007951     -0.109072
      8.77303     -4.40183      0.03818         0.129773      0.024776     -0.175024
      8.77831      2.64801      0.03818         0.129145      0.003130     -0.180257
      8.06891     -0.87473      5.16392        -0.028060     -0.000072      0.049362
      8.07420      6.17510      5.16392        -0.028216     -0.001743      0.048489
     11.42877     -0.88488      8.56914         0.018810     -0.025809      0.003697
      4.56053     -0.88488      8.56914         0.019544     -0.025864      0.005480
      8.08355      2.63839      8.67254        -0.020090      0.003279     -0.098564
      8.07826     -4.41144      8.67254        -0.019933      0.004320     -0.098309
      4.68996      2.66462      5.24029         0.015860     -0.017213     -0.267650
     11.55820      2.66462      5.24029         0.015326     -0.017824     -0.267065
      9.75309     -0.88339     12.16458        -0.061309      0.095512     -0.051512
      9.75838      6.16645     12.16458        -0.055645      0.095766     -0.063393
      9.81508     -2.67326      1.95630        -0.076838      0.082862     -0.036206
      9.82037      4.37658      1.95630        -0.101271      0.090058      0.004301
      6.36862      2.66268      1.61662        -0.173439     -0.042824      0.037719
      6.36333     -4.38715      1.61662        -0.151612     -0.071679      0.064451
      6.37930      4.42877     11.86877        -0.355070     -0.042093     -0.169868
      6.37401     -2.62106     11.86877        -0.335839     -0.007221     -0.108729
      6.36389      6.19797      1.58119         0.114583     -0.122506      0.082869
      6.35861     -0.85186      1.58119         0.135592     -0.090838      0.115633
     13.18780      0.88307     11.83552        -0.053967      0.011455      0.067588
      6.31955      0.88307     11.83552        -0.036955     -0.019101      0.112790
      9.73536     -4.39332     12.14362        -0.086461     -0.107234      0.196404
      9.74064      2.65651     12.14362        -0.085395     -0.107158      0.195446
      2.84911      0.88297      1.94337         0.230960     -0.029661      0.055071
      9.71736      0.88297      1.94337         0.229920     -0.028333      0.056358
      8.01603      6.16418      8.55313         0.034940     -0.002368     -0.074431
      8.01074     -0.88565      8.55313         0.036753     -0.002338     -0.075653
     11.50486     -0.86708      5.18563         0.016612      0.005799      0.044283
      4.63662     -0.86708      5.18563         0.016412      0.005031      0.043177
      8.10883     -4.40318      5.27682        -0.032375      0.014337      0.037254
      8.11412      2.64666      5.27682        -0.032760      0.012617      0.038674
      4.63273      2.62124      8.49497         0.018004      0.044181      0.307252
     11.50097      2.62124      8.49497         0.018114      0.045951      0.306768
 -----------------------------------------------------------------------------------
    total drift:                               -0.002939      0.001540     -0.003036
```

## Frequencies at the wave vectors that the supercell holds, in THz

(0.500, 0.500, 0.000): 0.71 1.05 1.13 1.14 1.20 1.29 1.34 1.37 1.48 1.52 1.59 1.60 1.64 1.66 1.68 1.70 1.78 1.90 2.06 2.08 2.09 2.12 2.13 2.15 2.21 2.22 2.25 2.27 2.28 2.30 2.40 2.41 2.49 2.59 2.64 2.65 2.67 2.72 2.75 2.78 2.82 2.87 2.97 3.15 3.22 3.24 3.26 3.39 4.56 5.04 5.36 5.50 5.57 5.70 6.23 6.38 6.93 7.01 7.14 7.28
